# A search for the easiest hydrolysis for S3: RbMgAuBr4

Its self-consistent runs, the preliminary ones and those for corrections included. Energies and band edges depend on the cutoff and k-points, and different programs and functionals share no zero
| Program | Functional | Cutoff (eV) | Cell | Å³/atom | k-points | Energy (eV) | Pressure (GPa) | Largest force (eV/Å) |
| --- | --- | --- | --- | --- | --- | --- | --- | --- |
| VASP | r2scan+rvv10 (spin) | 500 | Mg1Br2 | 27.920 | 12 | −35.28991 |  | 0.0003 |
| VASP | r2scan+rvv10 | 600 | Mg1Br2 | 26.528 | 9 | −35.29247 | −0.004 | 0.0008 |
| VASP | r2scan+rvv10 | 600 | Mg1Br2 | 26.528 | 38 | −35.30372 | −0.064 | 0.0058 |
| VASP | r2scan+rvv10 (spin) | 500 | Rb2Au2Br6 | 33.890 | 7 | −218.52899 |  | 0.2036 |
| VASP | r2scan+rvv10 | 600 | Rb2Au2Br6 | 32.988 | 7 | −218.57887 | 0.018 | 0.0182 |
| VASP | r2scan+rvv10 | 600 | Rb2Au2Br6 | 32.988 | 24 | −218.62034 | −0.009 | 0.0814 |
| VASP | r2scan+rvv10 | 600 | Rb2Au2Br6 | 32.988 | 21 | −218.62094 | −0.020 | 0.0829 |
| VASP | r2scan+rvv10 (spin) | 500 | Rb2Mg2Br6 | 31.583 | 6 | −136.67367 |  | 0.0169 |
| VASP | r2scan+rvv10 | 600 | Rb2Mg2Br6 | 30.385 | 6 | −136.70178 | 0.034 | 0.0016 |
| VASP | r2scan+rvv10 | 600 | Rb2Mg2Br6 | 30.385 | 12 | −136.70387 | 0.042 | 0.0014 |
| VASP | r2scan+rvv10 | 600 | O1H2 | 650.000 | 1 | −15.06426 | −0.002 | 0.0012 |
| VASP | r2scan+rvv10 | 600 | O1H2 | 650.000 | 1 | −15.06427 | −0.002 | 0.0012 |
| VASP | r2scan+rvv10 | 600 | H1Br1 | 975.000 | 1 | −16.70240 | −0.000 | 0.0005 |
| VASP | r2scan+rvv10 (spin) | 500 | Mg4H4O4Br4 | 15.461 | 10 | −134.94087 |  | 0.1461 |
| VASP | r2scan+rvv10 | 600 | Mg4H4O4Br4 | 14.999 | 6 | −135.00656 | 0.015 | 0.0104 |
| VASP | r2scan+rvv10 | 600 | Mg4H4O4Br4 | 14.999 | 24 | −135.01114 | −0.032 | 0.0101 |
| VASP | r2scan+rvv10 (spin) | 500 | Mg4Br2O6H6 | 12.270 | 11 | −131.67837 |  | 0.1887 |
| VASP | r2scan+rvv10 | 600 | Mg4Br2O6H6 | 11.812 | 8 | −131.74880 | 0.046 | 0.0128 |
| VASP | r2scan+rvv10 | 600 | Mg4Br2O6H6 | 11.812 | 33 | −131.75027 | −0.045 | 0.0138 |
